# A comparison of methods: Cs3K4Hg9Au2Cl27 (part 2 of 2)

The nominal charges in Cs3K4Hg9Au2Cl27 are Cs +1, K +1, Hg +2, Au +1 and Cl -1.

VASP's OUTCAR for KAuCl4, relaxed in r2SCAN+D3(BJ)
  FREE ENERGIE OF THE ION-ELECTRON SYSTEM (eV)
  ---------------------------------------------------
  free  energy   TOTEN  =      -359.22754327 eV
  energy  without entropy=     -359.22754327  energy(sigma->0) =     -359.22754327
 Edisp (eV)   -2.50445
  in kB       0.08305     0.10693     0.14588     0.00000     0.00000     0.05063
  external pressure =        0.11 kB  Pullay stress =        0.00 kB
 VOLUME and BASIS-vectors are now :
 -----------------------------------------------------------------------------
  energy-cutoff  :      600.00
  volume of cell :      649.73
      direct lattice vectors                 reciprocal lattice vectors
     0.000000000 -6.305934801  0.000000000     0.000000000 -0.158580771  0.000000000
    -8.572814463  0.000000000  0.000920370    -0.116649171  0.000000000 -0.012708374
     1.309398638  0.000000000-12.018867300    -0.000008933  0.000000000 -0.083203489
  length of vectors
     6.305934801  8.572814512 12.089983291     0.158580771  0.117339387  0.083203490

VASP's OUTCAR for KAuCl4, relaxed in r2SCAN+D4
  FREE ENERGIE OF THE ION-ELECTRON SYSTEM (eV)
  ---------------------------------------------------
  free  energy   TOTEN  =      -358.61287353 eV
  energy  without entropy=     -358.61287353  energy(sigma->0) =     -358.61287353
  Edisp (eV):   -1.83838
  in kB      -1.51562    -1.44495    -1.36210     0.00000     0.00000     0.02289
  external pressure =       -1.44 kB  Pullay stress =        0.00 kB
 VOLUME and BASIS-vectors are now :
 -----------------------------------------------------------------------------
  energy-cutoff  :      600.00
  volume of cell :      665.36
      direct lattice vectors                 reciprocal lattice vectors
     0.000000000 -6.348271788  0.000000000     0.000000000 -0.157523186  0.000000000
    -8.667880874  0.000000000  0.004242629    -0.115374657 -0.000000000 -0.012676135
     1.328579433 -0.000000000-12.092361051    -0.000040479 -0.000000000 -0.082701284
  length of vectors
     6.348271788  8.667881912 12.165127171     0.157523186  0.116068927  0.082701293

VASP's OUTCAR for Au, relaxed in r2SCAN+D3(BJ)
  FREE ENERGIE OF THE ION-ELECTRON SYSTEM (eV)
  ---------------------------------------------------
  free  energy   TOTEN  =       -50.19989127 eV
  energy  without entropy=      -50.19871735  energy(sigma->0) =      -50.19930431
 Edisp (eV)   -0.31224
  in kB      -0.07784    -0.07784    -0.07784    -0.00000     0.00000     0.00000
  external pressure =       -0.08 kB  Pullay stress =        0.00 kB
 VOLUME and BASIS-vectors are now :
 -----------------------------------------------------------------------------
  energy-cutoff  :      600.00
  volume of cell :       17.21
      direct lattice vectors                 reciprocal lattice vectors
    -0.000000000  2.049186452  2.049186452    -0.243999271  0.243999271  0.243999271
     2.049186452 -0.000000000  2.049186452     0.243999271 -0.243999271  0.243999271
     2.049186452  2.049186452  0.000000000     0.243999271  0.243999271 -0.243999271
  length of vectors
     2.897987272  2.897987272  2.897987272     0.422619134  0.422619134  0.422619134

VASP's OUTCAR for Au, relaxed in r2SCAN+D4
  FREE ENERGIE OF THE ION-ELECTRON SYSTEM (eV)
  ---------------------------------------------------
  free  energy   TOTEN  =       -50.11565614 eV
  energy  without entropy=      -50.11439980  energy(sigma->0) =      -50.11502797
  Edisp (eV):   -0.22614
  in kB       0.05393     0.05393     0.05393    -0.00000     0.00000    -0.00000
  external pressure =        0.05 kB  Pullay stress =        0.00 kB
 VOLUME and BASIS-vectors are now :
 -----------------------------------------------------------------------------
  energy-cutoff  :      600.00
  volume of cell :       17.33
      direct lattice vectors                 reciprocal lattice vectors
     0.000000000  2.053955013  2.053955013    -0.243432790  0.243432790  0.243432790
     2.053955013  0.000000000  2.053955013     0.243432790 -0.243432790  0.243432790
     2.053955013  2.053955013  0.000000000     0.243432790  0.243432790 -0.243432790
  length of vectors
     2.904731037  2.904731037  2.904731037     0.421637961  0.421637961  0.421637961

VASP's OUTCAR for Au, relaxed in r2SCAN+rVV10
  FREE ENERGIE OF THE ION-ELECTRON SYSTEM (eV)
  ---------------------------------------------------
  free  energy   TOTEN  =       -49.42732930 eV
  energy  without entropy=      -49.42616340  energy(sigma->0) =      -49.42674635
  in kB      -0.28720    -0.28720    -0.28720    -0.00000    -0.00000     0.00000
  external pressure =       -0.29 kB  Pullay stress =        0.00 kB
 VOLUME and BASIS-vectors are now :
 -----------------------------------------------------------------------------
  energy-cutoff  :      600.00
  volume of cell :       17.27
      direct lattice vectors                 reciprocal lattice vectors
    -0.000000000  2.051378543  2.051378543    -0.243738535  0.243738535  0.243738535
     2.051378543 -0.000000000  2.051378543     0.243738535 -0.243738535  0.243738535
     2.051378543  2.051378543  0.000000000     0.243738535  0.243738535 -0.243738535
  length of vectors
     2.901087357  2.901087357  2.901087357     0.422167526  0.422167526  0.422167526

VASP's OUTCAR for KHgCl3, relaxed in r2SCAN+D3(BJ)
  FREE ENERGIE OF THE ION-ELECTRON SYSTEM (eV)
  ---------------------------------------------------
  free  energy   TOTEN  =      -333.42985689 eV
  energy  without entropy=     -333.42985689  energy(sigma->0) =     -333.42985689
 Edisp (eV)   -2.22582
  in kB      -0.45553    -0.49330    -0.43270     0.00000     0.00000     0.00000
  external pressure =       -0.46 kB  Pullay stress =        0.00 kB
 VOLUME and BASIS-vectors are now :
 -----------------------------------------------------------------------------
  energy-cutoff  :      600.00
  volume of cell :      526.28
      direct lattice vectors                 reciprocal lattice vectors
     0.000000000 -4.278112386  0.000000000     0.000000000 -0.233747950  0.000000000
    -8.802936477  0.000000000  0.000000000    -0.113598457  0.000000000  0.000000000
     0.000000000  0.000000000-13.974659406     0.000000000  0.000000000 -0.071558095
  length of vectors
     4.278112386  8.802936477 13.974659406     0.233747950  0.113598457  0.071558095

VASP's OUTCAR for KHgCl3, relaxed in r2SCAN+D4
  FREE ENERGIE OF THE ION-ELECTRON SYSTEM (eV)
  ---------------------------------------------------
  free  energy   TOTEN  =      -332.69621590 eV
  energy  without entropy=     -332.69621590  energy(sigma->0) =     -332.69621590
  Edisp (eV):   -1.46762
  in kB      -0.30604    -0.37013    -0.35361     0.00000     0.00000     0.00000
  external pressure =       -0.34 kB  Pullay stress =        0.00 kB
 VOLUME and BASIS-vectors are now :
 -----------------------------------------------------------------------------
  energy-cutoff  :      600.00
  volume of cell :      533.48
      direct lattice vectors                 reciprocal lattice vectors
     0.000000000 -4.298404346  0.000000000    -0.000000000 -0.232644470 -0.000000000
    -8.876613548  0.000000000  0.000000000    -0.112655575 -0.000000000 -0.000000000
     0.000000000  0.000000000-13.981901500    -0.000000000 -0.000000000 -0.071521030
  length of vectors
     4.298404346  8.876613548 13.981901500     0.232644470  0.112655575  0.071521030

VASP's OUTCAR for CsHg2Cl5, relaxed in r2SCAN+D3(BJ)
  FREE ENERGIE OF THE ION-ELECTRON SYSTEM (eV)
  ---------------------------------------------------
  free  energy   TOTEN  =      -331.69047021 eV
  energy  without entropy=     -331.69047021  energy(sigma->0) =     -331.69047021
 Edisp (eV)   -1.68323
  in kB      -0.70932    -0.36349    -0.35337     0.00000     0.00000    -0.01654
  external pressure =       -0.48 kB  Pullay stress =        0.00 kB
 VOLUME and BASIS-vectors are now :
 -----------------------------------------------------------------------------
  energy-cutoff  :      600.00
  volume of cell :      473.04
      direct lattice vectors                 reciprocal lattice vectors
     0.000000000 -6.086215942  0.000000000    -0.000000000 -0.164305705  0.000000000
    -8.275776401  0.000000000 -0.009358064    -0.120804137 -0.000000000 -0.026926221
     2.092794037 -0.000000000 -9.389293105     0.000120402  0.000000000 -0.106477454
  length of vectors
     6.086215942  8.275781692  9.619699158     0.164305705  0.123768577  0.106477522

VASP's OUTCAR for CsHg2Cl5, relaxed in r2SCAN+D4
  FREE ENERGIE OF THE ION-ELECTRON SYSTEM (eV)
  ---------------------------------------------------
  free  energy   TOTEN  =      -331.26465783 eV
  energy  without entropy=     -331.26465783  energy(sigma->0) =     -331.26465783
  Edisp (eV):   -1.24460
  in kB      -0.57741    -0.27306    -0.25007     0.00000     0.00000    -0.01622
  external pressure =       -0.37 kB  Pullay stress =        0.00 kB
 VOLUME and BASIS-vectors are now :
 -----------------------------------------------------------------------------
  energy-cutoff  :      600.00
  volume of cell :      477.54
      direct lattice vectors                 reciprocal lattice vectors
     0.000000000 -6.106600249  0.000000000    -0.000000000 -0.163757240  0.000000000
    -8.307129157  0.000000000 -0.013070161    -0.120336349 -0.000000000 -0.026809758
     2.096537446 -0.000000000 -9.410367017     0.000167136  0.000000000 -0.106228545
  length of vectors
     6.106600249  8.307139439  9.641082754     0.163757240  0.123286658  0.106228676

VASP's OUTCAR for CsHgCl3, relaxed in r2SCAN+D3(BJ)
  FREE ENERGIE OF THE ION-ELECTRON SYSTEM (eV)
  ---------------------------------------------------
  free  energy   TOTEN  =      -915.81952578 eV
  energy  without entropy=     -915.81952578  energy(sigma->0) =     -915.81952578
 Edisp (eV)   -4.45605
  in kB      -0.56111    -0.56111    -0.03444    -0.00000     0.00000     0.00000
  external pressure =       -0.39 kB  Pullay stress =        0.00 kB
 VOLUME and BASIS-vectors are now :
 -----------------------------------------------------------------------------
  energy-cutoff  :      600.00
  volume of cell :     1417.73
      direct lattice vectors                 reciprocal lattice vectors
     0.000000000  0.000000000  9.334358146     0.000000000  0.000000000  0.107131094
    13.243106992 -0.000000000  0.000000000     0.075510981  0.043596285  0.000000000
    -6.621553496 11.468867080  0.000000000     0.000000000  0.087192570  0.000000000
  length of vectors
     9.334358146 13.243106992 13.243106992     0.107131094  0.087192570  0.087192570

VASP's OUTCAR for CsHgCl3, relaxed in r2SCAN+D4
  FREE ENERGIE OF THE ION-ELECTRON SYSTEM (eV)
  ---------------------------------------------------
  free  energy   TOTEN  =      -914.48336899 eV
  energy  without entropy=     -914.48336899  energy(sigma->0) =     -914.48336899
  Edisp (eV):   -3.08616
  in kB      -0.48078    -0.48078     0.01923    -0.00000    -0.00000     0.00000
  external pressure =       -0.31 kB  Pullay stress =        0.00 kB
 VOLUME and BASIS-vectors are now :
 -----------------------------------------------------------------------------
  energy-cutoff  :      600.00
  volume of cell :     1431.10
      direct lattice vectors                 reciprocal lattice vectors
     0.000000000  0.000000000  9.362057473     0.000000000  0.000000000  0.106814127
    13.285670355 -0.000000000  0.000000000     0.075269066  0.043456616  0.000000000
    -6.642835177 11.505728034  0.000000000     0.000000000  0.086913231  0.000000000
  length of vectors
     9.362057473 13.285670355 13.285670355     0.106814127  0.086913231  0.086913231

VASP's OUTCAR for CsHgCl3, relaxed in r2SCAN+rVV10
  FREE ENERGIE OF THE ION-ELECTRON SYSTEM (eV)
  ---------------------------------------------------
  free  energy   TOTEN  =      -896.2908876641 eV
  energy  without entropy=     -896.2908876641  energy(sigma->0) =     -896.29088766
  in kB       -0.6073231     -0.6073231     -0.1511915     -0.0000016      0.0000000      0.0000000
  external PRESSURE =      -0.4552792 kB  Pullay stress =       0.0000000 kB
 VOLUME and BASIS-vectors are now :
 -----------------------------------------------------------------------------
  energy-cutoff  :      600.00
  volume of cell :     1395.85
      direct lattice vectors                 reciprocal lattice vectors
     0.000000000  0.000000000  9.294688913     0.000000000  0.000000000  0.107588324
    13.168487538  0.000000000  0.000000000     0.075938865  0.043843324  0.000000000
    -6.584243769 11.404244737  0.000000000     0.000000000  0.087686649  0.000000000
  length of vectors
     9.294688913 13.168487538 13.168487538     0.107588324  0.087686649  0.087686649

VASP's OUTCAR for KHg5Cl11, relaxed in r2SCAN+D3(BJ)
  FREE ENERGIE OF THE ION-ELECTRON SYSTEM (eV)
  ---------------------------------------------------
  free  energy   TOTEN  =      -339.56963153 eV
  energy  without entropy=     -339.56963153  energy(sigma->0) =     -339.56963153
 Edisp (eV)   -1.84900
  in kB      -0.43276    -0.49895    -0.52377     0.00000    -0.00000    -0.00950
  external pressure =       -0.49 kB  Pullay stress =        0.00 kB
 VOLUME and BASIS-vectors are now :
 -----------------------------------------------------------------------------
  energy-cutoff  :      600.00
  volume of cell :      461.61
      direct lattice vectors                 reciprocal lattice vectors
    -3.018245453  0.000000000  5.686234604    -0.000093224 -0.000000000  0.175813820
     5.801084085 -6.995049824  0.003075980     0.086166535 -0.071479119  0.045737077
     5.801084085  6.995049824  0.003075980     0.086166535  0.071479119  0.045737077
  length of vectors
     6.437629190  9.087535863  9.087535863     0.175813845  0.120937242  0.120937242

VASP's OUTCAR for KHg5Cl11, relaxed in r2SCAN+D4
  FREE ENERGIE OF THE ION-ELECTRON SYSTEM (eV)
  ---------------------------------------------------
  free  energy   TOTEN  =      -339.18867999 eV
  energy  without entropy=     -339.18867999  energy(sigma->0) =     -339.18867999
  Edisp (eV):   -1.44900
  in kB      -0.55830    -0.50870    -0.53838     0.00000    -0.00000     0.03735
  external pressure =       -0.54 kB  Pullay stress =        0.00 kB
 VOLUME and BASIS-vectors are now :
 -----------------------------------------------------------------------------
  energy-cutoff  :      600.00
  volume of cell :      466.99
      direct lattice vectors                 reciprocal lattice vectors
    -3.052450664  0.000000000  5.694928198    -0.000301503 -0.000000000  0.175433235
     5.831001157 -7.025023873  0.010021258     0.085669652 -0.071174135  0.045918469
     5.831001157  7.025023873  0.010021258     0.085669652  0.071174135  0.045918469
  length of vectors
     6.461397855  9.129711679  9.129711679     0.175433494  0.120472207  0.120472207

VASP's OUTCAR for KHg5Cl11, relaxed in r2SCAN+rVV10
  FREE ENERGIE OF THE ION-ELECTRON SYSTEM (eV)
  ---------------------------------------------------
  free  energy   TOTEN  =      -331.9367812686 eV
  energy  without entropy=     -331.9367812686  energy(sigma->0) =     -331.93678127
  in kB       -0.4663832     -0.4401036     -0.3375605      0.0000000     -0.0000000      0.0133123
  external PRESSURE =      -0.4146824 kB  Pullay stress =       0.0000000 kB
 VOLUME and BASIS-vectors are now :
 -----------------------------------------------------------------------------
  energy-cutoff  :      600.00
  volume of cell :      454.55
      direct lattice vectors                 reciprocal lattice vectors
    -2.996102275  0.000000000  5.675924622     0.000295524 -0.000000000  0.176338744
     5.771011902 -6.944602077 -0.009671561     0.086716631 -0.071998366  0.045774374
     5.771011902  6.944602077 -0.009671561     0.086716631  0.071998366  0.045774374
  length of vectors
     6.418157770  9.029516594  9.029516594     0.176338992  0.121650450  0.121650450

VASP's OUTCAR for KCl, relaxed in r2SCAN+D3(BJ)
  FREE ENERGIE OF THE ION-ELECTRON SYSTEM (eV)
  ---------------------------------------------------
  free  energy   TOTEN  =       -19.15694341 eV
  energy  without entropy=      -19.15694341  energy(sigma->0) =      -19.15694341
 Edisp (eV)   -0.19075
  in kB      -0.12851    -0.12851    -0.12851     0.00000     0.00000     0.00000
  external pressure =       -0.13 kB  Pullay stress =        0.00 kB
 VOLUME and BASIS-vectors are now :
 -----------------------------------------------------------------------------
  energy-cutoff  :      600.00
  volume of cell :       60.58
      direct lattice vectors                 reciprocal lattice vectors
    -0.000000000  3.117192466  3.117192466    -0.160400747  0.160400747  0.160400747
     3.117192466 -0.000000000  3.117192466     0.160400747 -0.160400747  0.160400747
     3.117192466  3.117192466 -0.000000000     0.160400747  0.160400747 -0.160400747
  length of vectors
     4.408375862  4.408375862  4.408375862     0.277822243  0.277822243  0.277822243

VASP's OUTCAR for KCl, relaxed in r2SCAN+D4
  FREE ENERGIE OF THE ION-ELECTRON SYSTEM (eV)
  ---------------------------------------------------
  free  energy   TOTEN  =       -19.05206255 eV
  energy  without entropy=      -19.05206255  energy(sigma->0) =      -19.05206255
  Edisp (eV):   -0.08383
  in kB      -0.12456    -0.12456    -0.12456     0.00000     0.00000     0.00000
  external pressure =       -0.12 kB  Pullay stress =        0.00 kB
 VOLUME and BASIS-vectors are now :
 -----------------------------------------------------------------------------
  energy-cutoff  :      600.00
  volume of cell :       61.46
      direct lattice vectors                 reciprocal lattice vectors
     0.000000000  3.132171635  3.132171635    -0.159633653  0.159633653  0.159633653
     3.132171635 -0.000000000  3.132171635     0.159633653 -0.159633653  0.159633653
     3.132171635  3.132171635  0.000000000     0.159633653  0.159633653 -0.159633653
  length of vectors
     4.429559605  4.429559605  4.429559605     0.276493598  0.276493598  0.276493598

VASP's OUTCAR for KCl, relaxed in r2SCAN+rVV10
  FREE ENERGIE OF THE ION-ELECTRON SYSTEM (eV)
  ---------------------------------------------------
  free  energy   TOTEN  =       -18.4507003285 eV
  energy  without entropy=      -18.4507003285  energy(sigma->0) =      -18.45070033
  in kB       -0.1571636     -0.1571636     -0.1571636      0.0000000     -0.0000000      0.0000000
  external PRESSURE =      -0.1571636 kB  Pullay stress =       0.0000000 kB
 VOLUME and BASIS-vectors are now :
 -----------------------------------------------------------------------------
  energy-cutoff  :      600.00
  volume of cell :       60.49
      direct lattice vectors                 reciprocal lattice vectors
     0.000000000  3.115702874  3.115702874    -0.160477433  0.160477433  0.160477433
     3.115702874  0.000000000  3.115702874     0.160477433 -0.160477433  0.160477433
     3.115702874  3.115702874  0.000000000     0.160477433  0.160477433 -0.160477433
  length of vectors
     4.406269261  4.406269261  4.406269261     0.277955068  0.277955068  0.277955068

VASP's OUTCAR for HgCl2 gas, relaxed in r2SCAN+D3(BJ)
  FREE ENERGIE OF THE ION-ELECTRON SYSTEM (eV)
  ---------------------------------------------------
  free  energy   TOTEN  =       -63.15423443 eV
  energy  without entropy=      -63.15423443  energy(sigma->0) =      -63.15423443
 Edisp (eV)   -0.02105
  in kB      -0.01631    -0.01536    -0.01405    -0.00028     0.00746    -0.00034
  external pressure =       -0.02 kB  Pullay stress =        0.00 kB
 VOLUME and BASIS-vectors are now :
 -----------------------------------------------------------------------------
  energy-cutoff  :      600.00
  volume of cell :     2362.76
      direct lattice vectors                 reciprocal lattice vectors
    11.066680000  0.000000000  0.000000000     0.090361337 -0.000000000 -0.000000000
     0.000000000 14.559850000 -0.000000000     0.000000000  0.068682026  0.000000000
     0.000000000 -0.000000000 14.663740000     0.000000000  0.000000000  0.068195426
  length of vectors
    11.066680000 14.559850000 14.663740000     0.090361337  0.068682026  0.068195426

VASP's OUTCAR for HgCl2 gas, relaxed in r2SCAN+D4
  FREE ENERGIE OF THE ION-ELECTRON SYSTEM (eV)
  ---------------------------------------------------
  free  energy   TOTEN  =       -63.15061863 eV
  energy  without entropy=      -63.15061863  energy(sigma->0) =      -63.15061863
  Edisp (eV):   -0.01743
  in kB      -0.01602    -0.01528    -0.01397    -0.00028     0.00762    -0.00035
  external pressure =       -0.02 kB  Pullay stress =        0.00 kB
 VOLUME and BASIS-vectors are now :
 -----------------------------------------------------------------------------
  energy-cutoff  :      600.00
  volume of cell :     2362.76
      direct lattice vectors                 reciprocal lattice vectors
    11.066680000  0.000000000  0.000000000     0.090361337 -0.000000000 -0.000000000
     0.000000000 14.559850000 -0.000000000     0.000000000  0.068682026  0.000000000
     0.000000000 -0.000000000 14.663740000     0.000000000  0.000000000  0.068195426
  length of vectors
    11.066680000 14.559850000 14.663740000     0.090361337  0.068682026  0.068195426

VASP's OUTCAR for HgCl2 gas, relaxed in r2SCAN+rVV10
  FREE ENERGIE OF THE ION-ELECTRON SYSTEM (eV)
  ---------------------------------------------------
  free  energy   TOTEN  =       -61.6975185718 eV
  energy  without entropy=      -61.6975185718  energy(sigma->0) =      -61.69751857
  in kB       -0.0166090     -0.0208307     -0.0206044     -0.0001552      0.0021793     -0.0002408
  external PRESSURE =      -0.0193480 kB  Pullay stress =       0.0000000 kB
 VOLUME and BASIS-vectors are now :
 -----------------------------------------------------------------------------
  energy-cutoff  :      600.00
  volume of cell :     2362.76
      direct lattice vectors                 reciprocal lattice vectors
    11.066680000  0.000000000  0.000000000     0.090361337 -0.000000000 -0.000000000
     0.000000000 14.559850000 -0.000000000     0.000000000  0.068682026  0.000000000
     0.000000000 -0.000000000 14.663740000     0.000000000  0.000000000  0.068195426
  length of vectors
    11.066680000 14.559850000 14.663740000     0.090361337  0.068682026  0.068195426

VASP's OUTCAR for CsAuCl3, relaxed in r2SCAN+D3(BJ)
  FREE ENERGIE OF THE ION-ELECTRON SYSTEM (eV)
  ---------------------------------------------------
  free  energy   TOTEN  =      -203.13346431 eV
  energy  without entropy=     -203.13346431  energy(sigma->0) =     -203.13346431
 Edisp (eV)   -1.07460
  in kB      -0.10868    -0.10868    -1.01570     0.00000     0.00000    -0.00000
  external pressure =       -0.41 kB  Pullay stress =        0.00 kB
 VOLUME and BASIS-vectors are now :
 -----------------------------------------------------------------------------
  energy-cutoff  :      600.00
  volume of cell :      295.58
      direct lattice vectors                 reciprocal lattice vectors
    -7.377894589  0.000000000  0.000000000    -0.135540023  0.000000000 -0.092077958
     0.000000000  7.377894589  0.000000000    -0.000000000  0.135540023 -0.092077958
     3.688947294 -3.688947294 -5.430181254    -0.000000000  0.000000000 -0.184155915
  length of vectors
     7.377894589  7.377894589  7.530174814     0.163858012  0.163858012  0.184155915

VASP's OUTCAR for CsAuCl3, relaxed in r2SCAN+D4
  FREE ENERGIE OF THE ION-ELECTRON SYSTEM (eV)
  ---------------------------------------------------
  free  energy   TOTEN  =      -202.81717501 eV
  energy  without entropy=     -202.81717501  energy(sigma->0) =     -202.81717501
  Edisp (eV):   -0.74888
  in kB      -0.44452    -0.44452    -1.21961     0.00000     0.00000     0.00000
  external pressure =       -0.70 kB  Pullay stress =        0.00 kB
 VOLUME and BASIS-vectors are now :
 -----------------------------------------------------------------------------
  energy-cutoff  :      600.00
  volume of cell :      298.65
      direct lattice vectors                 reciprocal lattice vectors
    -7.403296450  0.000000000  0.000000000    -0.135074964  0.000000000 -0.091760362
     0.000000000  7.403296450  0.000000000    -0.000000000  0.135074964 -0.091760362
     3.701648225 -3.701648225 -5.448975898    -0.000000000  0.000000000 -0.183520724
  length of vectors
     7.403296450  7.403296450  7.556172146     0.163294856  0.163294856  0.183520724

VASP's OUTCAR for CsAuCl3, relaxed in r2SCAN+rVV10
  FREE ENERGIE OF THE ION-ELECTRON SYSTEM (eV)
  ---------------------------------------------------
  free  energy   TOTEN  =      -198.8653401837 eV
  energy  without entropy=     -198.8653401837  energy(sigma->0) =     -198.86534018
  in kB        0.0897710      0.0897710     -0.9737871      0.0000000     -0.0000000      0.0000000
  external PRESSURE =      -0.2647484 kB  Pullay stress =       0.0000000 kB
 VOLUME and BASIS-vectors are now :
 -----------------------------------------------------------------------------
  energy-cutoff  :      600.00
  volume of cell :      291.35
      direct lattice vectors                 reciprocal lattice vectors
     0.000000000 -7.345047587  0.000000000     0.000000000 -0.136146157  0.092585720
    -7.345047587  0.000000000  0.000000000    -0.136146157  0.000000000 -0.092585720
     3.672523794 -3.672523794 -5.400400818     0.000000000  0.000000000 -0.185171441
  length of vectors
     7.345047587  7.345047587  7.492609093     0.164644744  0.164644744  0.185171441

VASP's OUTCAR for Cs2HgCl4, relaxed in r2SCAN+D3(BJ)
  FREE ENERGIE OF THE ION-ELECTRON SYSTEM (eV)
  ---------------------------------------------------
  free  energy   TOTEN  =      -556.47491817 eV
  energy  without entropy=     -556.47491817  energy(sigma->0) =     -556.47491817
 Edisp (eV)   -2.54655
  in kB      -0.70119    -0.46522    -0.44509     0.00000     0.00000     0.00000
  external pressure =       -0.54 kB  Pullay stress =        0.00 kB
 VOLUME and BASIS-vectors are now :
 -----------------------------------------------------------------------------
  energy-cutoff  :      600.00
  volume of cell :      984.47
      direct lattice vectors                 reciprocal lattice vectors
     0.000000000 -7.485786559  0.000000000     0.000000000 -0.133586496  0.000000000
    -9.900587810  0.000000000  0.000000000    -0.101004104  0.000000000  0.000000000
     0.000000000  0.000000000-13.283189184     0.000000000  0.000000000 -0.075283126
  length of vectors
     7.485786559  9.900587810 13.283189184     0.133586496  0.101004104  0.075283126

VASP's OUTCAR for Cs2HgCl4, relaxed in r2SCAN+D4
  FREE ENERGIE OF THE ION-ELECTRON SYSTEM (eV)
  ---------------------------------------------------
  free  energy   TOTEN  =      -555.59746343 eV
  energy  without entropy=     -555.59746343  energy(sigma->0) =     -555.59746343
  Edisp (eV):   -1.63762
  in kB      -0.37268    -0.60917    -0.09933    -0.00000     0.00000     0.00000
  external pressure =       -0.36 kB  Pullay stress =        0.00 kB
 VOLUME and BASIS-vectors are now :
 -----------------------------------------------------------------------------
  energy-cutoff  :      600.00
  volume of cell :      998.17
      direct lattice vectors                 reciprocal lattice vectors
     0.000000000 -7.524467226  0.000000000    -0.000000000 -0.132899775 -0.000000000
    -9.909918265  0.000000000  0.000000000    -0.100909006 -0.000000000 -0.000000000
     0.000000000  0.000000000-13.386304055    -0.000000000 -0.000000000 -0.074703219
  length of vectors
     7.524467226  9.909918265 13.386304055     0.132899775  0.100909006  0.074703219

VASP's OUTCAR for Cs2HgCl4, relaxed in r2SCAN+rVV10
  FREE ENERGIE OF THE ION-ELECTRON SYSTEM (eV)
  ---------------------------------------------------
  free  energy   TOTEN  =      -544.5416249878 eV
  energy  without entropy=     -544.5416249878  energy(sigma->0) =     -544.54162499
  in kB       -0.0528788     -0.3219715     -0.3620981      0.0000000      0.0000000      0.0000000
  external PRESSURE =      -0.2456495 kB  Pullay stress =       0.0000000 kB
 VOLUME and BASIS-vectors are now :
 -----------------------------------------------------------------------------
  energy-cutoff  :      600.00
  volume of cell :      965.04
      direct lattice vectors                 reciprocal lattice vectors
     0.000000000 -7.434382520  0.000000000     0.000000000 -0.134510162  0.000000000
    -9.862846296  0.000000000  0.000000000    -0.101390610  0.000000000  0.000000000
     0.000000000  0.000000000-13.161328145     0.000000000  0.000000000 -0.075980174
  length of vectors
     7.434382520  9.862846296 13.161328145     0.134510162  0.101390610  0.075980174
